# A search for the whole electrode reaction for F2-2: Zn3Ga8Co

Its self-consistent runs, the preliminary ones and those for corrections included. Energies and band edges depend on the cutoff and k-points, and different programs and functionals share no zero
| Program | Functional | Cutoff (eV) | Cell | Å³/atom | k-points | Energy (eV) | Pressure (GPa) | Largest force (eV/Å) |
| --- | --- | --- | --- | --- | --- | --- | --- | --- |
| VASP | r2scan+rvv10 (spin) | 500 | Ga12Co4 | 15.299 | 6 | −190.38623 |  | 0.0238 |
| VASP | r2scan+rvv10 | 600 | Ga12Co4 | 15.113 | 9 | −190.54508 | 0.069 | 0.0193 |
| VASP | r2scan+rvv10 (spin) | 500 | Ga12Co4 | 15.113 | 18 | −190.37103 |  | 0.0376 |
| VASP | r2scan+rvv10 | 500 | Ga12Co4 | 15.113 | 18 | −190.37111 |  | 0.0372 |
| VASP | r2scan+rvv10 | 600 | Ga12Co4 | 15.113 | 30 | −190.54198 | −0.200 | 0.0331 |
| VASP | r2scan+rvv10 (spin) | 500 | Li4Ga2 | 15.294 | 16 | −40.03833 |  | 0.0883 |
| VASP | r2scan+rvv10 | 600 | Li4Ga2 | 15.144 | 24 | −40.16641 | 0.007 | 0.0236 |
| VASP | r2scan+rvv10 | 600 | Li4Ga2 | 15.144 | 92 | −40.10972 | 0.036 | 0.0503 |
| VASP | r2scan+rvv10 (spin) | 500 | Ga1Li4Zn3 | 14.315 | 9 | −54.55276 |  | 0.2177 |
| VASP | r2scan+rvv10 | 600 | Ga1Li4Zn3 | 14.107 | 15 | −54.72508 | −0.031 | 0.0114 |
| VASP | r2scan+rvv10 (spin) | 500 | Ga1Li4Zn3 | 14.107 | 32 | −54.81846 |  | 0.0438 |
| VASP | r2scan+rvv10 | 500 | Ga1Li4Zn3 | 14.107 | 32 | −54.81845 |  | 0.0440 |
| VASP | r2scan+rvv10 | 600 | Ga1Li4Zn3 | 14.107 | 50 | −54.80361 | −0.077 | 0.0605 |
| VASP | r2scan+rvv10 (spin) | 500 | Li9Ga4 | 15.562 | 9 | −84.06230 |  | 0.0524 |
| VASP | r2scan+rvv10 (spin) | 600 | Li9Ga4 | 15.447 | 16 | −84.23780 | 0.024 | 0.0144 |
| VASP | r2scan+rvv10 | 600 | Li9Ga4 | 15.447 | 70 | −84.27012 | −0.066 | 0.0767 |
| VASP | r2scan+rvv10 (spin) | 500 | Li2Zn2 | 14.240 | 10 | −25.86136 |  | 0.0000 |
| VASP | r2scan+rvv10 | 600 | Li2Zn2 | 14.127 | 10 | −25.86707 | 0.001 | 0.0000 |
| VASP | r2scan+rvv10 (spin) | 500 | Li2Zn2 | 14.127 | 22 | −25.86771 |  | 0.0000 |
| VASP | r2scan+rvv10 | 500 | Li2Zn2 | 14.127 | 22 | −25.86771 |  | 0.0000 |
| VASP | r2scan+rvv10 | 600 | Li2Zn2 | 14.127 | 73 | −25.89588 | −0.265 | 0.0000 |
| VASP | r2scan+rvv10 (spin) | 500 | Li2Zn1Ga1 | 14.334 | 10 | −28.92041 |  | 0.0000 |
| VASP | r2scan+rvv10 | 600 | Li2Zn1Ga1 | 14.187 | 10 | −28.92862 | −0.009 | 0.0000 |
| VASP | r2scan+rvv10 | 600 | Li2Zn1Ga1 | 14.187 | 73 | −28.89783 | −0.352 | 0.0000 |
| VASP | r2scan+rvv10 (spin) | 500 | Co1 | 11.031 | 29 | −13.90649 |  | 0.0000 |
| VASP | r2scan+rvv10 (spin) | 600 | Co1 | 10.802 | 72 | −13.93967 | 0.095 | 0.0000 |
| VASP | r2scan+rvv10 | 500 | Co1 | 10.802 | 145 | −13.08435 |  | 0.0000 |
| VASP | r2scan+rvv10 (spin) | 500 | Co1 | 10.802 | 145 | −13.90750 |  | 0.0000 |
| VASP | r2scan+rvv10 (spin) | 500 | Co2 | 10.802 | 85 | −26.53914 |  | 0.0000 |
| VASP | r2scan+rvv10 (spin) | 500 | Co2 | 10.802 | 333 | −27.11464 |  | 0.0000 |
| VASP | r2scan+rvv10 (spin) | 500 | Co4 | 10.802 | 45 | −54.14052 |  | 0.0000 |
| VASP | r2scan+rvv10 (spin) | 500 | Co4 | 10.802 | 115 | −54.27641 |  | 1.3385 |
| VASP | r2scan+rvv10 (spin) | 600 | Co1 | 10.802 | 328 | −13.94200 | 0.957 | 0.0000 |
| VASP | r2scan+rvv10 (spin) | 500 | Li6Ga4Zn2 | 14.364 | 6 | −89.52664 |  | 0.0867 |
| VASP | r2scan+rvv10 | 600 | Li6Ga4Zn2 | 14.159 | 12 | −89.67898 | 0.016 | 0.0116 |
| VASP | r2scan+rvv10 | 600 | Li6Ga4Zn2 | 14.159 | 30 | −89.56116 | 0.007 | 0.0301 |
| VASP | r2scan+rvv10 (spin) | 500 | Li3Ga2 | 14.968 | 16 | −35.87840 |  | 0.1683 |
| VASP | r2scan+rvv10 | 600 | Li3Ga2 | 14.664 | 17 | −35.89602 | −0.028 | 0.0127 |
| VASP | r2scan+rvv10 | 600 | Li3Ga2 | 14.664 | 72 | −35.88967 | 0.248 | 0.1252 |
| VASP | r2scan+rvv10 (spin) | 500 | Li8Zn3Ga5 | 14.366 | 10 | −118.31552 |  | 0.1378 |
| VASP | r2scan+rvv10 | 600 | Li8Zn3Ga5 | 14.227 | 12 | −118.36648 | −0.023 | 0.0253 |
| VASP | r2scan+rvv10 | 600 | Li8Zn3Ga5 | 14.227 | 48 | −118.41640 | −0.262 | 0.0532 |
| VASP | r2scan+rvv10 (spin) | 500 | Ga3Li4Zn1 | 14.415 | 9 | −60.82942 |  | 0.0923 |
| VASP | r2scan+rvv10 | 600 | Ga3Li4Zn1 | 14.309 | 15 | −60.62195 | 0.115 | 0.0049 |
| VASP | r2scan+rvv10 | 600 | Ga3Li4Zn1 | 14.309 | 50 | −60.58549 | −0.223 | 0.0262 |
